# A shear to the peak of the stress for S99: Fr3Pd5

Its self-consistent runs, the preliminary ones and those for corrections included. Energies and band edges depend on the cutoff and k-points, and different programs and functionals share no zero
| Program | Functional | Cutoff (eV) | Cell | Å³/atom | k-points | Energy (eV) | Pressure (GPa) | Largest force (eV/Å) |
| --- | --- | --- | --- | --- | --- | --- | --- | --- |
| Our DFT code | r2scan+rvv10 | 500 | Fr6Pd10 | 34.021 | 24 | −158165.18521 | 0.003 | 0.0043 |
| Our DFT code | r2scan+rvv10 | 500 | Fr6Pd10 | 34.021 | 50 | −158165.16929 | 0.024 | 0.0125 |
| Our DFT code | r2scan+rvv10 | 500 | Fr6Pd10 | 34.021 | 61 | −158165.19138 | 0.003 | 0.0009 |
| Our DFT code | r2scan+rvv10 | 500 | Fr6Pd10 | 34.362 | 61 | −158165.17423 | −0.408 | 0.0008 |
| Our DFT code | r2scan+rvv10 | 500 | Fr6Pd10 | 34.362 | 61 | −158165.17587 | −0.358 | 0.0010 |
| Our DFT code | r2scan+rvv10 | 500 | Fr6Pd10 | 34.362 | 61 | −158165.19198 | −0.034 | 0.0010 |
| Our DFT code | r2scan+rvv10 | 500 | Fr6Pd10 | 34.021 | 61 | −158165.18603 | 0.004 | 0.0011 |
| Our DFT code | r2scan+rvv10 | 500 | Fr6Pd10 | 34.021 | 61 | −158165.19080 | 0.005 | 0.0012 |
| Our DFT code | r2scan+rvv10 | 500 | Fr6Pd10 | 34.289 | 61 | −158165.19210 | 0.002 | 0.0014 |
| Our DFT code | r2scan+rvv10 | 500 | Fr6Pd10 | 35.090 | 61 | −158165.18076 | 0.033 | 0.0013 |
| Our DFT code | r2scan+rvv10 | 500 | Fr6Pd10 | 34.611 | 61 | −158165.18486 | −0.014 | 0.0014 |
| Our DFT code | r2scan+rvv10 | 500 | Fr6Pd10 | 34.447 | 61 | −158165.18506 | −0.000 | 0.0014 |
| Our DFT code | r2scan+rvv10 | 500 | Fr6Pd10 | 34.656 | 61 | −158165.16952 | 0.028 | 0.0010 |
| Our DFT code | r2scan+rvv10 | 500 | Fr6Pd10 | 34.966 | 61 | −158165.17074 | −0.005 | 0.0021 |
| Our DFT code | r2scan+rvv10 | 500 | Fr6Pd10 | 34.915 | 61 | −158165.17082 | 0.001 | 0.0009 |
| Our DFT code | r2scan+rvv10 | 500 | Fr6Pd10 | 34.910 | 61 | −158165.17081 | 0.003 | 0.0018 |
| Our DFT code | r2scan+rvv10 | 500 | Fr6Pd10 | 34.920 | 61 | −158165.17080 | −0.005 | 0.0021 |
| Our DFT code | r2scan+rvv10 | 500 | Fr6Pd10 | 34.915 | 61 | −158165.17082 | 0.000 | 0.0008 |
| Our DFT code | r2scan+rvv10 | 500 | Fr6Pd10 | 35.383 | 61 | −158165.16019 | −0.009 | 0.0009 |
| Our DFT code | r2scan+rvv10 | 500 | Fr6Pd10 | 35.356 | 61 | −158165.16035 | −0.013 | 0.0021 |
| Our DFT code | r2scan+rvv10 | 500 | Fr6Pd10 | 35.313 | 61 | −158165.16047 | −0.014 | 0.0007 |
| Our DFT code | r2scan+rvv10 | 500 | Fr6Pd10 | 34.824 | 61 | −158165.15896 | 0.025 | 0.0017 |
| Our DFT code | r2scan+rvv10 | 500 | Fr6Pd10 | 35.215 | 61 | −158165.16064 | −0.003 | 0.0004 |
